# Phonons of S1 in DFT: NaZn2AsSe

Calculated with VASP (r²SCAN+rVV10) and phonopy.

## The displacements

| Run | Atom | Displacement (Å) | Energy above the undisplaced cell (meV) | Restoring force over displacement (eV/Å²) | Electronic steps |
| --- | --- | --- | --- | --- | --- |
| 1 | Na 1 | 0.0159 0.0122 0.0000 | 0.23 | 1.347 | 16 |
| 2 | Na 1 | −0.0088 0.0000 0.0180 | 0.50 | 2.253 | 13 |
| 3 | Na 7 | 0.0159 0.0122 0.0000 | 0.34 | 1.769 | 16 |
| 4 | Na 7 | −0.0088 0.0000 0.0180 | 0.34 | 1.834 | 13 |
| 5 | Zn 13 | 0.0159 0.0122 0.0000 | 1.09 | 5.024 | 16 |
| 6 | Zn 13 | −0.0088 0.0000 0.0180 | 1.13 | 6.007 | 16 |
| 7 | Zn 19 | 0.0159 0.0122 0.0000 | 0.93 | 4.938 | 13 |
| 8 | Zn 19 | −0.0088 0.0000 0.0180 | 1.63 | 7.894 | 13 |
| 9 | Zn 25 | 0.0159 0.0122 0.0000 | 1.05 | 4.558 | 13 |
| 10 | Zn 25 | −0.0088 0.0000 0.0180 | 0.97 | 5.635 | 13 |
| 11 | Zn 31 | 0.0159 0.0122 0.0000 | 0.87 | 4.861 | 16 |
| 12 | Zn 31 | −0.0088 0.0000 0.0180 | 1.20 | 5.234 | 16 |
| 13 | As 37 | 0.0159 0.0122 0.0000 | 1.68 | 8.401 | 13 |
| 14 | As 37 | −0.0088 0.0000 0.0180 | 1.83 | 9.610 | 15 |
| 15 | As 43 | 0.0159 0.0122 0.0000 | 1.83 | 8.985 | 13 |
| 16 | As 43 | −0.0088 0.0000 0.0180 | 2.01 | 9.771 | 16 |
| 17 | Se 49 | 0.0159 0.0122 0.0000 | 0.98 | 5.441 | 13 |
| 18 | Se 49 | −0.0088 0.0000 0.0180 | 1.51 | 7.468 | 16 |
| 19 | Se 55 | 0.0159 0.0122 0.0000 | 1.04 | 4.809 | 16 |
| 20 | Se 55 | −0.0088 0.0000 0.0180 | 1.48 | 7.311 | 16 |
| 21 | Na 1 | −0.0159 −0.0122 −0.0000 | 0.34 | 2.055 | 13 |
| 22 | Na 1 | 0.0088 0.0000 −0.0180 | 0.28 | 1.229 | 16 |
| 23 | Na 7 | −0.0159 −0.0122 −0.0000 | 0.29 | 2.121 | 13 |
| 24 | Na 7 | 0.0088 0.0000 −0.0180 | 0.48 | 1.554 | 16 |
| 25 | Zn 13 | −0.0159 −0.0122 −0.0000 | 0.99 | 5.299 | 13 |
| 26 | Zn 13 | 0.0088 0.0000 −0.0180 | 1.34 | 6.318 | 16 |
| 27 | Zn 19 | −0.0159 −0.0122 −0.0000 | 1.01 | 4.741 | 16 |
| 28 | Zn 19 | 0.0088 0.0000 −0.0180 | 1.45 | 7.504 | 16 |
| 29 | Zn 25 | −0.0159 −0.0122 −0.0000 | 0.83 | 4.660 | 16 |
| 30 | Zn 25 | 0.0088 0.0000 −0.0180 | 1.29 | 5.785 | 15 |
| 31 | Zn 31 | −0.0159 −0.0122 −0.0000 | 1.10 | 4.893 | 13 |
| 32 | Zn 31 | 0.0088 0.0000 −0.0180 | 0.88 | 5.043 | 16 |
| 33 | As 37 | −0.0159 −0.0122 −0.0000 | 1.61 | 8.123 | 12 |
| 34 | As 37 | 0.0088 0.0000 −0.0180 | 1.98 | 9.383 | 16 |
| 35 | As 43 | −0.0159 −0.0122 −0.0000 | 1.83 | 9.365 | 13 |
| 36 | As 43 | 0.0088 0.0000 −0.0180 | 1.98 | 10.138 | 16 |
| 37 | Se 49 | −0.0159 −0.0122 −0.0000 | 1.14 | 5.227 | 16 |
| 38 | Se 49 | 0.0088 0.0000 −0.0180 | 1.41 | 7.165 | 16 |
| 39 | Se 55 | −0.0159 −0.0122 −0.0000 | 0.91 | 4.977 | 16 |
| 40 | Se 55 | 0.0088 0.0000 −0.0180 | 1.48 | 7.559 | 13 |

## The run that the report quotes

```
DAV:  10    -0.625681807713E+03    0.57218E-04   -0.13358E-04  6090   0.137E-01    0.981E-03
DAV:  11    -0.625681716101E+03    0.91612E-04   -0.51786E-05  4995   0.942E-02    0.551E-03
DAV:  12    -0.625681710292E+03    0.58088E-05   -0.13721E-05  4605   0.546E-02    0.186E-03
DAV:  13    -0.625681707969E+03    0.23228E-05   -0.12196E-06  2790   0.150E-02    0.108E-03
DAV:  14    -0.625681703080E+03    0.48893E-05   -0.47459E-07  2790   0.835E-03    0.389E-04
DAV:  15    -0.625681699264E+03    0.38161E-05   -0.32303E-07  2745   0.632E-03    0.276E-04
DAV:  16    -0.625681698904E+03    0.35961E-06   -0.22044E-07  2745   0.403E-03
   1 F= -.62568170E+03 E0= -.62568170E+03  d E =-.129477E-25
```

```
  FREE ENERGIE OF THE ION-ELECTRON SYSTEM (eV)
  ---------------------------------------------------
  free  energy   TOTEN  =      -625.68169890 eV

  energy  without entropy=     -625.68169890  energy(sigma->0) =     -625.68169890
 POSITION                                       TOTAL-FORCE (eV/Angst)
 -----------------------------------------------------------------------------------
     -4.83073      6.16806      1.62903         0.000609      0.001290     -0.001748
      3.22018      8.22408      1.63453         0.000609     -0.001290     -0.001748
      3.22018      4.11204      1.63453         0.006424     -0.000000     -0.011575
     -1.32832      6.16806     11.02324         0.002848      0.005646      0.001018
     -9.37923      8.22408     11.01774         0.002848     -0.005646      0.001018
     -9.37923      4.11204     11.01774        -0.008696     -0.000000     -0.000546
      0.18209      4.11204      7.85207        -0.000381     -0.000000      0.004152
     -7.86882      6.16806      7.84656        -0.005030     -0.002611      0.003992
      0.18209      8.22408      7.85207        -0.005030      0.002611      0.003992
     -6.34114      8.22408      4.80021         0.005268      0.002575     -0.003606
     -6.34114      4.11204      4.80021        -0.000279     -0.000000     -0.003104
      1.70977      6.16806      4.80571         0.005268     -0.002575     -0.003606
     -1.55079      6.16806      0.58261        -0.005217     -0.000666      0.004215
     -1.55079      2.05602      0.58261        -0.005217      0.000666      0.004215
     -1.55079     10.28010      0.58261        -0.002537      0.000000      0.004105
     -4.60827      6.16806     12.06967         0.025208     -0.036646     -0.024204
     -4.60827      2.05602     12.06967         0.025208      0.036646     -0.024204
     -4.60827     10.28010     12.06967         0.004286      0.000000     -0.005976
     -2.92857      4.11204      8.97559         0.025265     -0.000000     -0.090611
    -10.97948      6.16806      8.97009         0.001863      0.001422     -0.004404
     -2.92857      8.22408      8.97559         0.001863     -0.001422     -0.004404
     -3.23048      8.22408      3.67668        -0.001493     -0.000484      0.004423
     -3.23048      4.11204      3.67668        -0.001052     -0.000000      0.005297
      4.82043      6.16806      3.68218        -0.001493      0.000484      0.004423
     -4.31414      6.16806      7.03780        -0.007605     -0.002456      0.006238
     -4.31414      2.05602      7.03780        -0.007605      0.002456      0.006238
     -4.31414     10.28010      7.03780        -0.009043      0.000000      0.005439
     -1.84491      6.16806      5.61447         0.008253      0.000496     -0.001312
     -1.84491      2.05602      5.61447         0.008253     -0.000496     -0.001312
     -1.84491     10.28010      5.61447         0.008857     -0.000000     -0.004495
     -0.40022      4.11204      2.48275         0.004844      0.000000     -0.003161
     -8.45113      6.16806      2.47725         0.006258     -0.004510     -0.003564
     -0.40022      8.22408      2.48275         0.006258      0.004510     -0.003564
     -5.75884      8.22408     10.16952        -0.007024      0.001410      0.004291
     -5.75884      4.11204     10.16952        -0.008111     -0.000000      0.000862
      2.29208      6.16806     10.17502        -0.007024     -0.001410      0.004291
     -4.13276      6.16806      4.57223        -0.004107      0.000108      0.001938
     -4.13276      2.05602      4.57223        -0.004107     -0.000108      0.001938
     -4.13276     10.28010      4.57223        -0.003921     -0.000000      0.002461
     -2.02629      6.16806      8.08004         0.006900      0.002371     -0.012988
     -2.02629      2.05602      8.08004         0.006900     -0.002371     -0.012988
     -2.02629     10.28010      8.08004         0.003581     -0.000000     -0.003503
     -3.57078      4.11204     11.31716        -0.091904      0.000000      0.179101
    -11.63045      6.16806     11.32964         0.000532     -0.002713      0.000191
     -3.57954      8.22408     11.33514         0.000532      0.002713      0.000191
     -2.57952      8.22408      1.31713        -0.000694     -0.000097      0.001100
     -2.57952      4.11204      1.31713         0.000337     -0.000000      0.000942
      5.47139      6.16806      1.32263        -0.000694      0.000097      0.001100
     -7.11553     10.28010     10.81725         0.003752     -0.000000     -0.000200
     -7.11553      6.16806     10.81725         0.007874     -0.004032      0.002590
     -7.11553      2.05602     10.81725         0.007874      0.004032      0.002590
      0.95648      2.05602      1.83502         0.003520      0.008974     -0.009301
      0.95648     10.28010      1.83502        -0.003670     -0.000000      0.000403
      0.95648      6.16806      1.83502         0.003520     -0.008974     -0.009301
     -0.47574      4.11204      4.94249        -0.002317     -0.000000     -0.003742
     -8.52665      6.16806      4.93699        -0.002026      0.000497     -0.005682
     -0.47574      8.22408      4.94249        -0.002026     -0.000497     -0.005682
     -5.68332      8.22408      7.70979         0.002797      0.000432      0.001926
     -5.68332      4.11204      7.70979        -0.002904     -0.000000     -0.006081
      2.36760      6.16806      7.71529         0.002797     -0.000432      0.001926
 -----------------------------------------------------------------------------------
    total drift:                                0.000015     -0.000011      0.000340
```

## Frequencies at the wave vectors that the supercell holds, in THz

(0.333, 0.333, 0.333): 1.26 1.39 1.59 1.74 1.79 1.83 1.86 1.97 2.04 2.11 2.41 2.43 2.44 2.52 2.64 2.65 2.72 2.90 2.94 3.30 3.65 3.72 3.82 3.83 3.98 4.15 4.19 4.19 4.33 4.35 4.42 4.42 4.49 4.65 4.73 4.82 4.86 4.89 5.00 5.04 5.08 5.26 5.34 5.35 5.57 5.66 5.75 5.78 6.04 6.16 6.40 6.54 6.60 6.76 6.93 7.14 7.50 7.59 7.65 7.68

Further known sources of error: the phonons' missing dipole–dipole term.
